# Tests for magnetic moments: KV12Ag2Au9O36

The nominal charges in KV12Ag2Au9O36 are K +1, V +5, Ag +1, Au +1 and O -2.

Our DFT code, spin-polarised r²SCAN, polymorph F1 (state F1-4), seeded moments: parallel (some lines and columns)
Crystal: 60 atoms, lattice volume = 886.493 Å³
Starting moments: Σ|m| = 60 μB on 60 of 60 sites
SCF iter   1: F=-186318.672525 eV  dr2=4.73e3  M=27.221 μB ∫|m|=28.469 μB
SCF iter   2: F=-190503.201154 eV  dr2=3.09e2  M=0.000 μB ∫|m|=6.554 μB
SCF iter  13: F=-190709.702154 eV  dr2=2.07e-4  M=0.000 μB ∫|m|=0.178 μB
SCF iter  24: F=-190709.702522 eV  dr2=3.39e-10  M=0.000 μB ∫|m|=0.000 μB
SCF converged after 24 iterations
Magnetization: 0.0000 μB (295.0000 up, 295.0000 down)
Absolute magnetization: 0.0001 μB (∫|ρ↑−ρ↓|, with the PAW one-centre terms)
E sigma→0 (E₀):  -190709.702522 eV

Our DFT code, spin-polarised r²SCAN, polymorph F1 (state F1-4), seeded moments: opposed 1 (some lines and columns)
Crystal: 60 atoms, lattice volume = 886.493 Å³
Starting moments: Σ|m| = 60 μB on 60 of 60 sites
SCF iter   1: F=-186305.442642 eV  dr2=4.74e3  M=2.349 μB ∫|m|=27.584 μB
SCF iter   2: F=-190508.780452 eV  dr2=3.02e2  M=0.000 μB ∫|m|=9.099 μB
SCF iter  14: F=-190709.702394 eV  dr2=9.11e-5  M=0.000 μB ∫|m|=0.089 μB
SCF iter  26: F=-190709.702522 eV  dr2=1.21e-10  M=0.000 μB ∫|m|=0.000 μB
SCF converged after 26 iterations
Magnetization: 0.0000 μB (295.0000 up, 295.0000 down)
Absolute magnetization: 0.0001 μB (∫|ρ↑−ρ↓|, with the PAW one-centre terms)
E sigma→0 (E₀):  -190709.702522 eV

Our DFT code, spin-polarised r²SCAN, polymorph F1 (state F1-4), seeded moments: opposed 2 (some lines and columns)
Crystal: 60 atoms, lattice volume = 886.493 Å³
Starting moments: Σ|m| = 60 μB on 60 of 60 sites
SCF iter   1: F=-186356.470412 eV  dr2=4.69e3  M=2.581 μB ∫|m|=29.678 μB
SCF iter   2: F=-190510.400864 eV  dr2=2.99e2  M=0.000 μB ∫|m|=8.842 μB
SCF iter  14: F=-190709.702374 eV  dr2=9.38e-5  M=0.000 μB ∫|m|=0.088 μB
SCF iter  26: F=-190709.702522 eV  dr2=1.71e-10  M=0.000 μB ∫|m|=0.000 μB
SCF converged after 26 iterations
Magnetization: 0.0000 μB (295.0000 up, 295.0000 down)
Absolute magnetization: 0.0001 μB (∫|ρ↑−ρ↓|, with the PAW one-centre terms)
E sigma→0 (E₀):  -190709.702522 eV

Our DFT code, spin-polarised r²SCAN, polymorph S297, seeded moments: parallel (some lines and columns)
Crystal: 60 atoms, lattice volume = 893.836 Å³
Starting moments: Σ|m| = 60 μB on 60 of 60 sites
SCF iter   1: F=-185210.014671 eV  dr2=5.87e3  M=28.272 μB ∫|m|=29.566 μB
SCF iter   2: F=-190513.698503 eV  dr2=2.97e2  M=0.000 μB ∫|m|=6.606 μB
SCF iter  13: F=-190709.576150 eV  dr2=2.57e-4  M=0.000 μB ∫|m|=0.122 μB
SCF iter  24: F=-190709.576369 eV  dr2=6.89e-10  M=0.000 μB ∫|m|=0.000 μB
SCF converged after 24 iterations
Magnetization: 0.0000 μB (295.0000 up, 295.0000 down)
Absolute magnetization: 0.0001 μB (∫|ρ↑−ρ↓|, with the PAW one-centre terms)
E sigma→0 (E₀):  -190709.576369 eV

Our DFT code, spin-polarised r²SCAN, polymorph S297, seeded moments: opposed 1 (some lines and columns)
Crystal: 60 atoms, lattice volume = 893.836 Å³
Starting moments: Σ|m| = 60 μB on 60 of 60 sites
SCF iter   1: F=-185393.997688 eV  dr2=5.68e3  M=-6.484 μB ∫|m|=27.428 μB
SCF iter   2: F=-190520.869946 eV  dr2=2.86e2  M=0.000 μB ∫|m|=9.280 μB
SCF iter  13: F=-190709.576005 eV  dr2=3.07e-4  M=0.000 μB ∫|m|=0.143 μB
SCF iter  25: F=-190709.576369 eV  dr2=1.31e-10  M=0.000 μB ∫|m|=0.000 μB
SCF converged after 25 iterations
Magnetization: 0.0000 μB (295.0000 up, 295.0000 down)
Absolute magnetization: 0.0001 μB (∫|ρ↑−ρ↓|, with the PAW one-centre terms)
E sigma→0 (E₀):  -190709.576369 eV

Our DFT code, spin-polarised r²SCAN, polymorph S297, seeded moments: opposed 2 (some lines and columns)
Crystal: 60 atoms, lattice volume = 893.836 Å³
Starting moments: Σ|m| = 60 μB on 60 of 60 sites
SCF iter   1: F=-185381.077062 eV  dr2=5.69e3  M=-2.789 μB ∫|m|=28.118 μB
SCF iter   2: F=-190520.468280 eV  dr2=2.87e2  M=0.000 μB ∫|m|=8.603 μB
SCF iter  13: F=-190709.576112 eV  dr2=2.71e-4  M=0.000 μB ∫|m|=0.112 μB
SCF iter  24: F=-190709.576369 eV  dr2=4.14e-10  M=0.000 μB ∫|m|=0.000 μB
SCF converged after 24 iterations
Magnetization: 0.0000 μB (295.0000 up, 295.0000 down)
Absolute magnetization: 0.0001 μB (∫|ρ↑−ρ↓|, with the PAW one-centre terms)
E sigma→0 (E₀):  -190709.576369 eV

Our DFT code, spin-polarised r²SCAN, polymorph F2 (state F2-1), seeded moments: parallel (some lines and columns)
Crystal: 60 atoms, lattice volume = 867.992 Å³
Starting moments: Σ|m| = 60 μB on 60 of 60 sites
SCF iter   1: F=-186751.023030 eV  dr2=4.26e3  M=27.905 μB ∫|m|=29.118 μB
SCF iter   2: F=-190520.835386 eV  dr2=2.82e2  M=0.000 μB ∫|m|=6.575 μB
SCF iter  13: F=-190709.423734 eV  dr2=2.00e-4  M=0.000 μB ∫|m|=0.194 μB
SCF iter  24: F=-190709.424164 eV  dr2=3.40e-10  M=0.000 μB ∫|m|=0.000 μB
SCF converged after 24 iterations
Magnetization: 0.0000 μB (295.0000 up, 295.0000 down)
Absolute magnetization: 0.0002 μB (∫|ρ↑−ρ↓|, with the PAW one-centre terms)
E sigma→0 (E₀):  -190709.424164 eV

Our DFT code, spin-polarised r²SCAN, polymorph F2 (state F2-1), seeded moments: opposed 1 (some lines and columns)
Crystal: 60 atoms, lattice volume = 867.992 Å³
Starting moments: Σ|m| = 60 μB on 60 of 60 sites
SCF iter   1: F=-186682.910288 eV  dr2=4.33e3  M=3.379 μB ∫|m|=29.252 μB
SCF iter   2: F=-190523.434394 eV  dr2=2.78e2  M=0.000 μB ∫|m|=8.925 μB
SCF iter  14: F=-190709.423915 eV  dr2=1.23e-4  M=0.000 μB ∫|m|=0.125 μB
SCF iter  26: F=-190709.424164 eV  dr2=6.07e-11  M=0.000 μB ∫|m|=0.000 μB
SCF converged after 26 iterations
Magnetization: 0.0000 μB (295.0000 up, 295.0000 down)
Absolute magnetization: 0.0001 μB (∫|ρ↑−ρ↓|, with the PAW one-centre terms)
E sigma→0 (E₀):  -190709.424164 eV

Our DFT code, spin-polarised r²SCAN, polymorph F2 (state F2-1), seeded moments: opposed 2 (some lines and columns)
Crystal: 60 atoms, lattice volume = 867.992 Å³
Starting moments: Σ|m| = 60 μB on 60 of 60 sites
SCF iter   1: F=-186674.255121 eV  dr2=4.34e3  M=-0.466 μB ∫|m|=29.518 μB
SCF iter   2: F=-190523.639655 eV  dr2=2.78e2  M=0.000 μB ∫|m|=8.833 μB
SCF iter  13: F=-190709.423808 eV  dr2=1.72e-4  M=0.000 μB ∫|m|=0.153 μB
SCF iter  25: F=-190709.424164 eV  dr2=1.26e-10  M=0.000 μB ∫|m|=0.000 μB
SCF converged after 25 iterations
Magnetization: 0.0000 μB (295.0000 up, 295.0000 down)
Absolute magnetization: 0.0001 μB (∫|ρ↑−ρ↓|, with the PAW one-centre terms)
E sigma→0 (E₀):  -190709.424164 eV

Our DFT code, spin-polarised r²SCAN, polymorph F3 (state F3-1), seeded moments: parallel (some lines and columns)
Crystal: 60 atoms, lattice volume = 866.668 Å³
Starting moments: Σ|m| = 60 μB on 60 of 60 sites
SCF iter   1: F=-185272.554187 eV  dr2=5.81e3  M=35.033 μB ∫|m|=35.921 μB
SCF iter   2: F=-190491.471012 eV  dr2=3.30e2  M=0.000 μB ∫|m|=6.888 μB
SCF iter  13: F=-190708.347060 eV  dr2=2.24e-4  M=0.000 μB ∫|m|=0.215 μB
SCF iter  25: F=-190708.347554 eV  dr2=3.61e-10  M=0.000 μB ∫|m|=0.000 μB
SCF converged after 25 iterations
Magnetization: 0.0000 μB (295.0000 up, 295.0000 down)
Absolute magnetization: 0.0002 μB (∫|ρ↑−ρ↓|, with the PAW one-centre terms)
E sigma→0 (E₀):  -190708.347554 eV

Our DFT code, spin-polarised r²SCAN, polymorph F3 (state F3-1), seeded moments: opposed 1 (some lines and columns)
Crystal: 60 atoms, lattice volume = 866.668 Å³
Starting moments: Σ|m| = 60 μB on 60 of 60 sites
SCF iter   1: F=-185365.852237 eV  dr2=5.71e3  M=-0.453 μB ∫|m|=30.599 μB
SCF iter   2: F=-190495.814517 eV  dr2=3.24e2  M=0.000 μB ∫|m|=8.919 μB
SCF iter  13: F=-190708.346931 eV  dr2=3.87e-4  M=0.000 μB ∫|m|=0.200 μB
SCF iter  25: F=-190708.347554 eV  dr2=2.20e-10  M=0.000 μB ∫|m|=0.000 μB
SCF converged after 25 iterations
Magnetization: 0.0000 μB (295.0000 up, 295.0000 down)
Absolute magnetization: 0.0001 μB (∫|ρ↑−ρ↓|, with the PAW one-centre terms)
E sigma→0 (E₀):  -190708.347554 eV

Our DFT code, spin-polarised r²SCAN, polymorph F3 (state F3-1), seeded moments: opposed 2 (some lines and columns)
Crystal: 60 atoms, lattice volume = 866.668 Å³
Starting moments: Σ|m| = 60 μB on 60 of 60 sites
SCF iter   1: F=-185339.862534 eV  dr2=5.74e3  M=0.949 μB ∫|m|=32.911 μB
SCF iter   2: F=-190493.678382 eV  dr2=3.27e2  M=0.000 μB ∫|m|=8.171 μB
SCF iter  14: F=-190708.347367 eV  dr2=9.01e-5  M=0.000 μB ∫|m|=0.112 μB
SCF iter  26: F=-190708.347554 eV  dr2=1.54e-10  M=0.000 μB ∫|m|=0.000 μB
SCF converged after 26 iterations
Magnetization: 0.0000 μB (295.0000 up, 295.0000 down)
Absolute magnetization: 0.0001 μB (∫|ρ↑−ρ↓|, with the PAW one-centre terms)
E sigma→0 (E₀):  -190708.347554 eV

Our DFT code, spin-polarised r²SCAN, polymorph S374, seeded moments: parallel (some lines and columns)
Crystal: 60 atoms, lattice volume = 888.768 Å³
Starting moments: Σ|m| = 60 μB on 60 of 60 sites
SCF iter   1: F=-185187.228579 eV  dr2=5.89e3  M=28.413 μB ∫|m|=29.676 μB
SCF iter   2: F=-190513.060939 eV  dr2=2.98e2  M=0.000 μB ∫|m|=6.604 μB
SCF iter  13: F=-190709.480913 eV  dr2=2.45e-4  M=0.000 μB ∫|m|=0.127 μB
SCF iter  24: F=-190709.481142 eV  dr2=7.91e-10  M=0.000 μB ∫|m|=0.000 μB
SCF converged after 24 iterations
Magnetization: 0.0000 μB (295.0000 up, 295.0000 down)
Absolute magnetization: 0.0001 μB (∫|ρ↑−ρ↓|, with the PAW one-centre terms)
E sigma→0 (E₀):  -190709.481142 eV

Our DFT code, spin-polarised r²SCAN, polymorph S374, seeded moments: opposed 1 (some lines and columns)
Crystal: 60 atoms, lattice volume = 888.768 Å³
Starting moments: Σ|m| = 60 μB on 60 of 60 sites
SCF iter   1: F=-185350.404575 eV  dr2=5.72e3  M=-3.931 μB ∫|m|=27.020 μB
SCF iter   2: F=-190520.890682 eV  dr2=2.87e2  M=0.000 μB ∫|m|=9.352 μB
SCF iter  13: F=-190709.480750 eV  dr2=3.07e-4  M=0.000 μB ∫|m|=0.146 μB
SCF iter  25: F=-190709.481142 eV  dr2=1.34e-10  M=0.000 μB ∫|m|=0.000 μB
SCF converged after 25 iterations
Magnetization: 0.0000 μB (295.0000 up, 295.0000 down)
Absolute magnetization: 0.0001 μB (∫|ρ↑−ρ↓|, with the PAW one-centre terms)
E sigma→0 (E₀):  -190709.481142 eV

Our DFT code, spin-polarised r²SCAN, polymorph S374, seeded moments: opposed 2 (some lines and columns)
Crystal: 60 atoms, lattice volume = 888.768 Å³
Starting moments: Σ|m| = 60 μB on 60 of 60 sites
SCF iter   1: F=-185366.470606 eV  dr2=5.71e3  M=3.398 μB ∫|m|=25.690 μB
SCF iter   2: F=-190519.611691 eV  dr2=2.88e2  M=0.000 μB ∫|m|=8.874 μB
SCF iter  13: F=-190709.480775 eV  dr2=3.05e-4  M=0.000 μB ∫|m|=0.141 μB
SCF iter  25: F=-190709.481142 eV  dr2=1.06e-10  M=0.000 μB ∫|m|=0.000 μB
SCF converged after 25 iterations
Magnetization: 0.0000 μB (295.0000 up, 295.0000 down)
Absolute magnetization: 0.0001 μB (∫|ρ↑−ρ↓|, with the PAW one-centre terms)
E sigma→0 (E₀):  -190709.481142 eV

Our DFT code, spin-polarised r²SCAN, polymorph S4, seeded moments: parallel (some lines and columns)
Crystal: 60 atoms, lattice volume = 881.423 Å³
Starting moments: Σ|m| = 60 μB on 60 of 60 sites
SCF iter   1: F=-185338.528107 eV  dr2=5.78e3  M=29.014 μB ∫|m|=30.258 μB
SCF iter   2: F=-190494.293830 eV  dr2=3.31e2  M=0.000 μB ∫|m|=6.849 μB
SCF iter  13: F=-190708.554467 eV  dr2=2.74e-4  M=0.000 μB ∫|m|=0.189 μB
SCF iter  25: F=-190708.554885 eV  dr2=5.83e-10  M=0.000 μB ∫|m|=0.000 μB
SCF converged after 25 iterations
Magnetization: 0.0000 μB (295.0000 up, 295.0000 down)
Absolute magnetization: 0.0001 μB (∫|ρ↑−ρ↓|, with the PAW one-centre terms)
E sigma→0 (E₀):  -190708.554885 eV

Our DFT code, spin-polarised r²SCAN, polymorph S4, seeded moments: opposed 1 (some lines and columns)
Crystal: 60 atoms, lattice volume = 881.423 Å³
Starting moments: Σ|m| = 60 μB on 60 of 60 sites
SCF iter   1: F=-185411.865598 eV  dr2=5.70e3  M=3.261 μB ∫|m|=26.854 μB
SCF iter   2: F=-190501.784227 eV  dr2=3.21e2  M=0.000 μB ∫|m|=9.361 μB
SCF iter  14: F=-190708.554661 eV  dr2=1.49e-4  M=0.000 μB ∫|m|=0.117 μB
SCF iter  26: F=-190708.554885 eV  dr2=1.11e-10  M=0.000 μB ∫|m|=0.000 μB
SCF converged after 26 iterations
Magnetization: 0.0000 μB (295.0000 up, 295.0000 down)
Absolute magnetization: 0.0001 μB (∫|ρ↑−ρ↓|, with the PAW one-centre terms)
E sigma→0 (E₀):  -190708.554885 eV

Our DFT code, spin-polarised r²SCAN, polymorph S4, seeded moments: opposed 2 (some lines and columns)
Crystal: 60 atoms, lattice volume = 881.423 Å³
Starting moments: Σ|m| = 60 μB on 60 of 60 sites
SCF iter   1: F=-185439.310710 eV  dr2=5.67e3  M=1.260 μB ∫|m|=27.453 μB
SCF iter   2: F=-190500.537763 eV  dr2=3.22e2  M=0.000 μB ∫|m|=8.437 μB
SCF iter  13: F=-190708.554148 eV  dr2=4.17e-4  M=0.000 μB ∫|m|=0.224 μB
SCF iter  25: F=-190708.554885 eV  dr2=4.73e-10  M=0.000 μB ∫|m|=0.000 μB
SCF converged after 25 iterations
Magnetization: 0.0000 μB (295.0000 up, 295.0000 down)
Absolute magnetization: 0.0002 μB (∫|ρ↑−ρ↓|, with the PAW one-centre terms)
E sigma→0 (E₀):  -190708.554885 eV

Our DFT code, spin-polarised r²SCAN, polymorph S401, seeded moments: parallel (some lines and columns)
Crystal: 60 atoms, lattice volume = 885.256 Å³
Starting moments: Σ|m| = 60 μB on 60 of 60 sites
SCF iter   1: F=-184536.451966 eV  dr2=6.58e3  M=30.117 μB ∫|m|=31.294 μB
SCF iter   2: F=-190500.291151 eV  dr2=3.20e2  M=0.000 μB ∫|m|=6.643 μB
SCF iter  12: F=-190709.414906 eV  dr2=8.54e-4  M=0.000 μB ∫|m|=0.217 μB
SCF iter  23: F=-190709.415204 eV  dr2=1.79e-9  M=0.000 μB ∫|m|=0.000 μB
SCF converged after 23 iterations
Magnetization: 0.0000 μB (295.0000 up, 295.0000 down)
Absolute magnetization: 0.0001 μB (∫|ρ↑−ρ↓|, with the PAW one-centre terms)
E sigma→0 (E₀):  -190709.415204 eV

Our DFT code, spin-polarised r²SCAN, polymorph S401, seeded moments: opposed 1 (some lines and columns)
Crystal: 60 atoms, lattice volume = 885.256 Å³
Starting moments: Σ|m| = 60 μB on 60 of 60 sites
SCF iter   1: F=-184716.038340 eV  dr2=6.39e3  M=-4.575 μB ∫|m|=26.558 μB
SCF iter   2: F=-190508.907089 eV  dr2=3.07e2  M=0.000 μB ∫|m|=9.339 μB
SCF iter  13: F=-190709.414774 eV  dr2=3.68e-4  M=0.000 μB ∫|m|=0.154 μB
SCF iter  25: F=-190709.415204 eV  dr2=2.02e-10  M=0.000 μB ∫|m|=0.000 μB
SCF converged after 25 iterations
Magnetization: 0.0000 μB (295.0000 up, 295.0000 down)
Absolute magnetization: 0.0001 μB (∫|ρ↑−ρ↓|, with the PAW one-centre terms)
E sigma→0 (E₀):  -190709.415204 eV

Our DFT code, spin-polarised r²SCAN, polymorph S401, seeded moments: opposed 2 (some lines and columns)
Crystal: 60 atoms, lattice volume = 885.256 Å³
Starting moments: Σ|m| = 60 μB on 60 of 60 sites
SCF iter   1: F=-184796.249801 eV  dr2=6.31e3  M=-2.304 μB ∫|m|=28.300 μB
SCF iter   2: F=-190509.419341 eV  dr2=3.05e2  M=0.000 μB ∫|m|=8.557 μB
SCF iter  13: F=-190709.414872 eV  dr2=3.23e-4  M=0.000 μB ∫|m|=0.125 μB
SCF iter  25: F=-190709.415204 eV  dr2=2.11e-10  M=0.000 μB ∫|m|=0.000 μB
SCF converged after 25 iterations
Magnetization: 0.0000 μB (295.0000 up, 295.0000 down)
Absolute magnetization: 0.0001 μB (∫|ρ↑−ρ↓|, with the PAW one-centre terms)
E sigma→0 (E₀):  -190709.415204 eV

Our DFT code, spin-polarised r²SCAN, polymorph S5, seeded moments: parallel (some lines and columns)
Crystal: 60 atoms, lattice volume = 884.576 Å³
Starting moments: Σ|m| = 60 μB on 60 of 60 sites
SCF iter   1: F=-185602.595214 eV  dr2=5.50e3  M=29.983 μB ∫|m|=31.071 μB
SCF iter   2: F=-190499.525939 eV  dr2=3.21e2  M=0.000 μB ∫|m|=6.842 μB
SCF iter  13: F=-190708.751371 eV  dr2=2.73e-4  M=0.000 μB ∫|m|=0.181 μB
SCF iter  25: F=-190708.751765 eV  dr2=5.75e-10  M=0.000 μB ∫|m|=0.000 μB
SCF converged after 25 iterations
Magnetization: 0.0000 μB (295.0000 up, 295.0000 down)
Absolute magnetization: 0.0001 μB (∫|ρ↑−ρ↓|, with the PAW one-centre terms)
E sigma→0 (E₀):  -190708.751765 eV

Our DFT code, spin-polarised r²SCAN, polymorph S5, seeded moments: opposed 1 (some lines and columns)
Crystal: 60 atoms, lattice volume = 884.576 Å³
Starting moments: Σ|m| = 60 μB on 60 of 60 sites
SCF iter   1: F=-185650.920982 eV  dr2=5.45e3  M=3.795 μB ∫|m|=26.347 μB
SCF iter   2: F=-190502.473565 eV  dr2=3.17e2  M=0.000 μB ∫|m|=9.291 μB
SCF iter  14: F=-190708.751552 eV  dr2=1.33e-4  M=0.000 μB ∫|m|=0.110 μB
SCF iter  26: F=-190708.751765 eV  dr2=7.29e-11  M=0.000 μB ∫|m|=0.000 μB
SCF converged after 26 iterations
Magnetization: 0.0000 μB (295.0000 up, 295.0000 down)
Absolute magnetization: 0.0001 μB (∫|ρ↑−ρ↓|, with the PAW one-centre terms)
E sigma→0 (E₀):  -190708.751765 eV

Our DFT code, spin-polarised r²SCAN, polymorph S5, seeded moments: opposed 2 (some lines and columns)
Crystal: 60 atoms, lattice volume = 884.576 Å³
Starting moments: Σ|m| = 60 μB on 60 of 60 sites
SCF iter   1: F=-185591.338534 eV  dr2=5.51e3  M=-2.812 μB ∫|m|=27.259 μB
SCF iter   2: F=-190502.667692 eV  dr2=3.17e2  M=0.000 μB ∫|m|=8.841 μB
SCF iter  13: F=-190708.751094 eV  dr2=3.85e-4  M=0.000 μB ∫|m|=0.197 μB
SCF iter  25: F=-190708.751765 eV  dr2=2.75e-10  M=0.000 μB ∫|m|=0.000 μB
SCF converged after 25 iterations
Magnetization: 0.0000 μB (295.0000 up, 295.0000 down)
Absolute magnetization: 0.0001 μB (∫|ρ↑−ρ↓|, with the PAW one-centre terms)
E sigma→0 (E₀):  -190708.751765 eV

Our DFT code, spin-polarised r²SCAN, polymorph S529, seeded moments: parallel (some lines and columns)
Crystal: 60 atoms, lattice volume = 911.069 Å³
Starting moments: Σ|m| = 60 μB on 60 of 60 sites
SCF iter   1: F=-185636.286388 eV  dr2=5.46e3  M=29.436 μB ∫|m|=30.532 μB
SCF iter   2: F=-190510.404764 eV  dr2=3.05e2  M=0.000 μB ∫|m|=6.691 μB
SCF iter  12: F=-190709.881015 eV  dr2=6.71e-4  M=0.000 μB ∫|m|=0.195 μB
SCF iter  23: F=-190709.882433 eV  dr2=2.69e-9  M=0.000 μB ∫|m|=0.000 μB
SCF converged after 23 iterations
Magnetization: 0.0000 μB (295.0000 up, 295.0000 down)
Absolute magnetization: 0.0001 μB (∫|ρ↑−ρ↓|, with the PAW one-centre terms)
E sigma→0 (E₀):  -190709.882433 eV

Our DFT code, spin-polarised r²SCAN, polymorph S529, seeded moments: opposed 1 (some lines and columns)
Crystal: 60 atoms, lattice volume = 911.069 Å³
Starting moments: Σ|m| = 60 μB on 60 of 60 sites
SCF iter   1: F=-185765.418858 eV  dr2=5.32e3  M=-0.829 μB ∫|m|=27.253 μB
SCF iter   2: F=-190517.570293 eV  dr2=2.94e2  M=0.000 μB ∫|m|=9.480 μB
SCF iter  13: F=-190709.882160 eV  dr2=3.39e-4  M=0.000 μB ∫|m|=0.125 μB
SCF iter  24: F=-190709.882433 eV  dr2=6.45e-10  M=0.000 μB ∫|m|=0.000 μB
SCF converged after 24 iterations
Magnetization: 0.0000 μB (295.0000 up, 295.0000 down)
Absolute magnetization: 0.0001 μB (∫|ρ↑−ρ↓|, with the PAW one-centre terms)
E sigma→0 (E₀):  -190709.882433 eV

Our DFT code, spin-polarised r²SCAN, polymorph S529, seeded moments: opposed 2 (some lines and columns)
Crystal: 60 atoms, lattice volume = 911.069 Å³
Starting moments: Σ|m| = 60 μB on 60 of 60 sites
SCF iter   1: F=-185679.295371 eV  dr2=5.41e3  M=-4.446 μB ∫|m|=29.377 μB
SCF iter   2: F=-190514.164360 eV  dr2=2.99e2  M=0.000 μB ∫|m|=8.524 μB
SCF iter  12: F=-190709.880692 eV  dr2=7.08e-4  M=0.000 μB ∫|m|=0.202 μB
SCF iter  23: F=-190709.882433 eV  dr2=7.84e-10  M=0.000 μB ∫|m|=0.000 μB
SCF converged after 23 iterations
Magnetization: 0.0000 μB (295.0000 up, 295.0000 down)
Absolute magnetization: 0.0001 μB (∫|ρ↑−ρ↓|, with the PAW one-centre terms)
E sigma→0 (E₀):  -190709.882433 eV

Our DFT code, spin-polarised r²SCAN, polymorph S6, seeded moments: parallel (some lines and columns)
Crystal: 60 atoms, lattice volume = 880.850 Å³
Starting moments: Σ|m| = 60 μB on 60 of 60 sites
SCF iter   1: F=-185305.679525 eV  dr2=5.81e3  M=27.911 μB ∫|m|=29.190 μB
SCF iter   2: F=-190495.755971 eV  dr2=3.30e2  M=0.000 μB ∫|m|=6.850 μB
SCF iter  13: F=-190708.528290 eV  dr2=2.82e-4  M=0.000 μB ∫|m|=0.189 μB
SCF iter  25: F=-190708.528711 eV  dr2=6.16e-10  M=0.000 μB ∫|m|=0.000 μB
SCF converged after 25 iterations
Magnetization: 0.0000 μB (295.0000 up, 295.0000 down)
Absolute magnetization: 0.0002 μB (∫|ρ↑−ρ↓|, with the PAW one-centre terms)
E sigma→0 (E₀):  -190708.528711 eV

Our DFT code, spin-polarised r²SCAN, polymorph S6, seeded moments: opposed 1 (some lines and columns)
Crystal: 60 atoms, lattice volume = 880.850 Å³
Starting moments: Σ|m| = 60 μB on 60 of 60 sites
SCF iter   1: F=-185376.154016 eV  dr2=5.73e3  M=-1.485 μB ∫|m|=26.078 μB
SCF iter   2: F=-190504.096765 eV  dr2=3.18e2  M=0.000 μB ∫|m|=9.907 μB
SCF iter  13: F=-190708.527833 eV  dr2=6.43e-4  M=0.000 μB ∫|m|=0.251 μB
SCF iter  25: F=-190708.528711 eV  dr2=3.15e-10  M=0.000 μB ∫|m|=0.000 μB
SCF converged after 25 iterations
Magnetization: 0.0000 μB (295.0000 up, 295.0000 down)
Absolute magnetization: 0.0002 μB (∫|ρ↑−ρ↓|, with the PAW one-centre terms)
E sigma→0 (E₀):  -190708.528711 eV

Our DFT code, spin-polarised r²SCAN, polymorph S6, seeded moments: opposed 2 (some lines and columns)
Crystal: 60 atoms, lattice volume = 880.850 Å³
Starting moments: Σ|m| = 60 μB on 60 of 60 sites
SCF iter   1: F=-185382.795847 eV  dr2=5.73e3  M=-0.470 μB ∫|m|=27.600 μB
SCF iter   2: F=-190500.252370 eV  dr2=3.22e2  M=0.000 μB ∫|m|=8.494 μB
SCF iter  13: F=-190708.528107 eV  dr2=3.42e-4  M=0.000 μB ∫|m|=0.193 μB
SCF iter  25: F=-190708.528711 eV  dr2=3.94e-10  M=0.000 μB ∫|m|=0.000 μB
SCF converged after 25 iterations
Magnetization: 0.0000 μB (295.0000 up, 295.0000 down)
Absolute magnetization: 0.0001 μB (∫|ρ↑−ρ↓|, with the PAW one-centre terms)
E sigma→0 (E₀):  -190708.528711 eV

Our DFT code, spin-polarised r²SCAN, polymorph S7, seeded moments: parallel (some lines and columns)
Crystal: 60 atoms, lattice volume = 885.535 Å³
Starting moments: Σ|m| = 60 μB on 60 of 60 sites
SCF iter   1: F=-185175.281323 eV  dr2=5.95e3  M=28.881 μB ∫|m|=30.129 μB
SCF iter   2: F=-190490.290896 eV  dr2=3.38e2  M=0.000 μB ∫|m|=6.855 μB
SCF iter  12: F=-190708.511133 eV  dr2=6.54e-4  M=0.000 μB ∫|m|=0.282 μB
SCF iter  23: F=-190708.512101 eV  dr2=4.17e-9  M=0.000 μB ∫|m|=0.000 μB
SCF converged after 23 iterations
Magnetization: 0.0000 μB (295.0000 up, 295.0000 down)
Absolute magnetization: 0.0001 μB (∫|ρ↑−ρ↓|, with the PAW one-centre terms)
E sigma→0 (E₀):  -190708.512101 eV

Our DFT code, spin-polarised r²SCAN, polymorph S7, seeded moments: opposed 1 (some lines and columns)
Crystal: 60 atoms, lattice volume = 885.535 Å³
Starting moments: Σ|m| = 60 μB on 60 of 60 sites
SCF iter   1: F=-185211.008206 eV  dr2=5.91e3  M=-2.488 μB ∫|m|=25.330 μB
SCF iter   2: F=-190495.396478 eV  dr2=3.31e2  M=0.000 μB ∫|m|=9.083 μB
SCF iter  13: F=-190708.511342 eV  dr2=5.30e-4  M=0.000 μB ∫|m|=0.222 μB
SCF iter  25: F=-190708.512101 eV  dr2=3.25e-10  M=0.000 μB ∫|m|=0.000 μB
SCF converged after 25 iterations
Magnetization: 0.0000 μB (295.0000 up, 295.0000 down)
Absolute magnetization: 0.0001 μB (∫|ρ↑−ρ↓|, with the PAW one-centre terms)
E sigma→0 (E₀):  -190708.512101 eV

Our DFT code, spin-polarised r²SCAN, polymorph S7, seeded moments: opposed 2 (some lines and columns)
Crystal: 60 atoms, lattice volume = 885.535 Å³
Starting moments: Σ|m| = 60 μB on 60 of 60 sites
SCF iter   1: F=-185256.629547 eV  dr2=5.86e3  M=-2.628 μB ∫|m|=26.479 μB
SCF iter   2: F=-190495.916754 eV  dr2=3.30e2  M=0.000 μB ∫|m|=8.890 μB
SCF iter  13: F=-190708.511359 eV  dr2=5.29e-4  M=0.000 μB ∫|m|=0.217 μB
SCF iter  25: F=-190708.512101 eV  dr2=3.25e-10  M=0.000 μB ∫|m|=0.000 μB
SCF converged after 25 iterations
Magnetization: 0.0000 μB (295.0000 up, 295.0000 down)
Absolute magnetization: 0.0001 μB (∫|ρ↑−ρ↓|, with the PAW one-centre terms)
E sigma→0 (E₀):  -190708.512101 eV

Our DFT code, spin-polarised r²SCAN, polymorph S8, seeded moments: parallel (some lines and columns)
Crystal: 60 atoms, lattice volume = 882.343 Å³
Starting moments: Σ|m| = 60 μB on 60 of 60 sites
SCF iter   1: F=-185069.124099 eV  dr2=6.06e3  M=28.565 μB ∫|m|=29.795 μB
SCF iter   2: F=-190487.660333 eV  dr2=3.42e2  M=0.000 μB ∫|m|=6.808 μB
SCF iter  13: F=-190708.474691 eV  dr2=2.56e-4  M=0.000 μB ∫|m|=0.191 μB
SCF iter  25: F=-190708.475108 eV  dr2=6.42e-10  M=0.000 μB ∫|m|=0.000 μB
SCF converged after 25 iterations
Magnetization: 0.0000 μB (295.0000 up, 295.0000 down)
Absolute magnetization: 0.0002 μB (∫|ρ↑−ρ↓|, with the PAW one-centre terms)
E sigma→0 (E₀):  -190708.475108 eV

Our DFT code, spin-polarised r²SCAN, polymorph S8, seeded moments: opposed 1 (some lines and columns)
Crystal: 60 atoms, lattice volume = 882.343 Å³
Starting moments: Σ|m| = 60 μB on 60 of 60 sites
SCF iter   1: F=-185211.373360 eV  dr2=5.91e3  M=2.307 μB ∫|m|=25.194 μB
SCF iter   2: F=-190499.260396 eV  dr2=3.25e2  M=0.000 μB ∫|m|=9.790 μB
SCF iter  13: F=-190708.474198 eV  dr2=6.70e-4  M=0.000 μB ∫|m|=0.263 μB
SCF iter  25: F=-190708.475108 eV  dr2=3.21e-10  M=0.000 μB ∫|m|=0.000 μB
SCF converged after 25 iterations
Magnetization: 0.0000 μB (295.0000 up, 295.0000 down)
Absolute magnetization: 0.0002 μB (∫|ρ↑−ρ↓|, with the PAW one-centre terms)
E sigma→0 (E₀):  -190708.475108 eV

Our DFT code, spin-polarised r²SCAN, polymorph S8, seeded moments: opposed 2 (some lines and columns)
Crystal: 60 atoms, lattice volume = 882.343 Å³
Starting moments: Σ|m| = 60 μB on 60 of 60 sites
SCF iter   1: F=-185162.050933 eV  dr2=5.96e3  M=5.184 μB ∫|m|=26.786 μB
SCF iter   2: F=-190494.491058 eV  dr2=3.32e2  M=0.000 μB ∫|m|=8.553 μB
SCF iter  13: F=-190708.474349 eV  dr2=4.95e-4  M=0.000 μB ∫|m|=0.215 μB
SCF iter  25: F=-190708.475108 eV  dr2=3.58e-10  M=0.000 μB ∫|m|=0.000 μB
SCF converged after 25 iterations
Magnetization: 0.0000 μB (295.0000 up, 295.0000 down)
Absolute magnetization: 0.0001 μB (∫|ρ↑−ρ↓|, with the PAW one-centre terms)
E sigma→0 (E₀):  -190708.475108 eV
